# A search under pressure: CsZnCuF4

DFT here is VASP in r²SCAN+rVV10.

S11 at 10 GPa, as DFT relaxed it:
Cmcm; a 4.087, b 14.694, c 5.902, α 90.0, β 90.0, γ 90.0
Cs 4c 0.000 0.609 0.750
Zn 4c 0.500 0.590 0.250
Cu 4c 0.500 0.769 0.750
F 4c 0.000 0.589 0.250
F 4a 0.000 0.000 0.500
F 8f 0.000 0.808 0.531
Cs has 13 F at 2.90–3.20 Å; Zn has 6 F at 1.98–2.04 Å; Cu has 3 F at 2.01–2.10 Å.

VASP's OSZICAR for S11 at 10 GPa, and the stress from its OUTCAR, to which the script adds a correction for the finite basis (the Pulay stress):
       N       E                     dE             d eps       ncg     rms          rms(c)
DAV:   1    -0.144521363921E+03   -0.14452E+03   -0.37739E+00  6600   0.294E+01    0.455E+00
DAV:   2    -0.144298813289E+03    0.22255E+00   -0.14081E+00  6528   0.245E+01    0.215E+00
DAV:   3    -0.144289588394E+03    0.92249E-02   -0.16389E-01  7040   0.471E+00    0.116E+00
DAV:   4    -0.144289374716E+03    0.21368E-03   -0.28611E-02  8080   0.152E+00    0.684E-01
DAV:   5    -0.144288959675E+03    0.41504E-03   -0.82368E-03  7800   0.146E+00    0.190E-01
DAV:   6    -0.144288506305E+03    0.45337E-03   -0.10980E-03  7736   0.536E-01    0.481E-02
DAV:   7    -0.144288531873E+03   -0.25569E-04   -0.33132E-04  8024   0.133E-01    0.342E-02
DAV:   8    -0.144288548127E+03   -0.16254E-04   -0.13561E-05  5040   0.972E-02    0.102E-02
DAV:   9    -0.144288550316E+03   -0.21891E-05   -0.22869E-05  4992   0.509E-02
   1 F= -.14428855E+03 E0= -.14428855E+03  d E =-.418143E-23
  in kB      96.22508    95.97691    95.87468     0.00000    -0.00000     0.00000
  external pressure =       96.03 kB  Pullay stress =        0.00 kB

P1 at 10 GPa, as DFT relaxed it:
P-1; a 4.043, b 5.909, c 22.581, α 94.1, β 93.3, γ 90.6
Cs 2i 0.477 0.731 0.428
Cs 2i 0.917 0.181 0.243
Cs 2i 0.861 0.640 0.102
Zn 2i 0.412 0.678 0.230
Zn 2i 0.981 0.234 0.441
Zn 2i 0.616 0.854 0.889
Cu 2i 0.943 0.702 0.324
Cu 2i 0.451 0.209 0.348
Cu 2i 0.082 0.802 0.988
F 2i 0.433 0.914 0.297
F 1b 0.000 0.000 0.500
F 2i 0.962 0.998 0.374
F 2i 0.957 0.433 0.374
F 2i 0.481 0.234 0.442
F 1g 0.000 0.500 0.500
F 2i 0.912 0.677 0.230
F 2i 0.436 0.478 0.297
F 2i 0.607 0.103 0.952
F 2i 0.392 0.913 0.172
F 2i 0.316 0.349 0.044
F 2i 0.880 0.146 0.111
F 2i 0.394 0.410 0.171
Cs has 11 or 13 F at 2.72–3.23 Å; Zn has 6 F at 1.98–2.04 Å; Cu has 2 or 3 F at 1.85–2.12 Å; Cu–Cu contacts of 2.47 Å.

VASP's OSZICAR for P1 at 10 GPa, and the stress from its OUTCAR, to which the script adds a correction for the finite basis (the Pulay stress):
       N       E                     dE             d eps       ncg     rms          rms(c)
DAV:   1    -0.433247501306E+03   -0.43325E+03   -0.89469E+00 10616   0.258E+01    0.659E+00
DAV:   2    -0.433107060608E+03    0.14044E+00   -0.28268E+00  9968   0.162E+01    0.401E+00
DAV:   3    -0.433049927402E+03    0.57133E-01   -0.42391E-01  8696   0.494E+00    0.235E+00
DAV:   4    -0.433049533408E+03    0.39399E-03   -0.55765E-02 11304   0.147E+00    0.146E+00
DAV:   5    -0.433046013250E+03    0.35202E-02   -0.23725E-02 11240   0.164E+00    0.214E-01
DAV:   6    -0.433046449106E+03   -0.43586E-03   -0.79986E-03 10984   0.896E-01    0.127E-01
DAV:   7    -0.433046526957E+03   -0.77850E-04   -0.17301E-03 10176   0.269E-01    0.832E-02
DAV:   8    -0.433046505295E+03    0.21662E-04   -0.21751E-04  9272   0.363E-01    0.381E-02
DAV:   9    -0.433046505548E+03   -0.25304E-06   -0.16012E-04  8584   0.109E-01    0.179E-02
DAV:  10    -0.433046501053E+03    0.44949E-05   -0.55265E-05  6384   0.120E-01
   1 F= -.43304650E+03 E0= -.43304650E+03  d E =-.270916E-16
  in kB      95.23286    93.79757    95.11062     0.04700    -0.09741    -0.01552
  external pressure =       94.71 kB  Pullay stress =        0.00 kB

S637 at 10 GPa, as DFT relaxed it:
P1; a 5.671, b 5.710, c 9.599, α 97.8, β 91.7, γ 119.1
Cs 0.869 0.899 0.123
Cs 0.327 0.731 0.635
Cs 0.607 0.315 0.378
Zn 0.242 0.615 0.264
Zn 0.683 0.429 0.755
Zn 0.962 0.026 0.505
Cu 0.181 0.496 0.966
Cu 0.464 0.199 0.999
Cu 0.049 0.069 0.825
F 0.826 0.746 0.636
F 0.834 0.241 0.627
F 0.313 0.219 0.640
F 0.106 0.317 0.382
F 0.100 0.820 0.383
F 0.604 0.816 0.383
F 0.369 0.881 0.130
F 0.383 0.399 0.146
F 0.918 0.415 0.116
F 0.674 0.142 0.864
F 0.025 0.713 0.871
F 0.504 0.598 0.873
Cs has 11 or 12 F at 2.74–3.07 Å; Zn has 6 F at 1.98–2.10 Å; Cu has 3 or 4 F at 1.89–2.39 Å; Cu–Cu contacts of 2.36 Å.

VASP's OSZICAR for S637 at 10 GPa, and the stress from its OUTCAR, to which the script adds a correction for the finite basis (the Pulay stress):
       N       E                     dE             d eps       ncg     rms          rms(c)
DAV:   1    -0.216962882621E+03   -0.21696E+03   -0.54951E+00 14016   0.258E+01    0.547E+00
DAV:   2    -0.217145577101E+03   -0.18269E+00   -0.52985E+00 12952   0.311E+01    0.726E+00
DAV:   3    -0.216787963209E+03    0.35761E+00   -0.25770E+00 10920   0.133E+01    0.233E+00
DAV:   4    -0.216770286699E+03    0.17677E-01   -0.22225E-01 14576   0.482E+00    0.155E+00
DAV:   5    -0.216772221296E+03   -0.19346E-02   -0.63727E-02 14336   0.231E+00    0.998E-01
DAV:   6    -0.216770573435E+03    0.16479E-02   -0.31695E-02 15552   0.213E+00    0.382E-01
DAV:   7    -0.216770763594E+03   -0.19016E-03   -0.10597E-02 16176   0.103E+00    0.130E-01
DAV:   8    -0.216770854255E+03   -0.90661E-04   -0.24150E-03 16632   0.416E-01    0.545E-02
DAV:   9    -0.216770863151E+03   -0.88963E-05   -0.38269E-04 13792   0.188E-01    0.412E-02
DAV:  10    -0.216770858590E+03    0.45606E-05   -0.49634E-05  9600   0.793E-02
   1 F= -.21677086E+03 E0= -.21677086E+03  d E =-.152161E-31
  in kB      95.00282    94.64096    94.86257    -0.09178    -0.09866    -0.09140
  external pressure =       94.84 kB  Pullay stress =        0.00 kB

S1 at 10 GPa, as DFT relaxed it:
P-1; a 5.823, b 7.022, c 9.517, α 97.9, β 91.2, γ 97.3
Cs 2i 0.752 0.945 0.632
Cs 2i 0.197 0.510 0.136
Zn 1d 0.500 0.000 0.000
Zn 1a 0.000 0.000 0.000
Zn 2i 0.278 0.217 0.724
Cu 1h 0.500 0.500 0.500
Cu 1g 0.000 0.500 0.500
Cu 2i 0.725 0.303 0.298
F 2i 0.755 0.071 0.366
F 2i 0.464 0.704 0.405
F 2i 0.680 0.503 0.196
F 2i 0.964 0.830 0.146
F 2i 0.515 0.156 0.846
F 2i 0.714 0.849 0.898
F 2i 0.964 0.707 0.409
F 2i 0.209 0.825 0.909
Cs has 7 or 10 F at 2.62–3.10 Å; Zn has 6 F at 1.92–2.07 Å; Cu has 2 or 3 F at 1.82–2.12 Å.

VASP's OSZICAR for S1 at 10 GPa, and the stress from its OUTCAR, to which the script adds a correction for the finite basis (the Pulay stress):
       N       E                     dE             d eps       ncg     rms          rms(c)
DAV:   1    -0.290330876635E+03   -0.29033E+03   -0.81050E+00 12152   0.174E+01    0.945E+00
DAV:   2    -0.289954882687E+03    0.37599E+00   -0.50338E+00 10312   0.301E+01    0.727E+00
DAV:   3    -0.289778274878E+03    0.17661E+00   -0.17735E+00 11736   0.148E+01    0.377E+00
DAV:   4    -0.289696153930E+03    0.82121E-01   -0.27355E-01 11416   0.785E+00    0.159E+00
DAV:   5    -0.289702145752E+03   -0.59918E-02   -0.10732E-01 14024   0.206E+00    0.954E-01
DAV:   6    -0.289701555851E+03    0.58990E-03   -0.25252E-02 12912   0.151E+00    0.302E-01
DAV:   7    -0.289701283713E+03    0.27214E-03   -0.39581E-03 13688   0.806E-01    0.173E-01
DAV:   8    -0.289701213261E+03    0.70452E-04   -0.11573E-03 12328   0.385E-01    0.870E-02
DAV:   9    -0.289701273775E+03   -0.60514E-04   -0.43365E-04 12912   0.181E-01    0.559E-02
DAV:  10    -0.289701297200E+03   -0.23425E-04   -0.87610E-05 11536   0.146E-01    0.305E-02
DAV:  11    -0.289701281805E+03    0.15395E-04   -0.34518E-05  7912   0.871E-02    0.891E-03
DAV:  12    -0.289701278622E+03    0.31836E-05   -0.65706E-06  5408   0.419E-02
   1 F= -.28970128E+03 E0= -.28970128E+03  d E =-.222364E-20
  in kB      94.88953    95.42119    95.79287    -0.02067     0.21635    -0.16149
  external pressure =       95.37 kB  Pullay stress =        0.00 kB

Cu at 10 GPa, as DFT relaxed it:
Fm-3m; a 3.497, b 3.497, c 3.497, α 90.0, β 90.0, γ 90.0
Cu 4a 0.000 0.000 0.000
Cu has 12 neighbours at 2.47 Å.

VASP's OSZICAR for Cu at 10 GPa, and the stress from its OUTCAR, to which the script adds a correction for the finite basis (the Pulay stress):
       N       E                     dE             d eps       ncg     rms          rms(c)
DAV:   1    -0.105974120381E+02   -0.10597E+02   -0.58709E-01  6000   0.813E+00    0.301E+00
DAV:   2    -0.105478633445E+02    0.49549E-01   -0.83105E-01  7292   0.101E+01    0.140E+00
DAV:   3    -0.105288556982E+02    0.19008E-01   -0.12744E-01  7284   0.370E+00    0.835E-02
DAV:   4    -0.105292293145E+02   -0.37362E-03   -0.13079E-03  7216   0.234E-01    0.323E-02
DAV:   5    -0.105292383134E+02   -0.89989E-05   -0.18196E-05  6536   0.521E-02    0.191E-02
DAV:   6    -0.105292346448E+02    0.36686E-05   -0.22820E-05  7260   0.414E-02    0.140E-03
DAV:   7    -0.105292348163E+02   -0.17155E-06   -0.33118E-07  6488   0.451E-03
   1 F= -.10529235E+02 E0= -.10528461E+02  d E =-.154819E-02
  in kB      85.37435    85.37435    85.37435     0.00000     0.00000    -0.00000
  external pressure =       85.37 kB  Pullay stress =        0.00 kB

ZnF2 at 10 GPa, as DFT relaxed it:
Pa-3; a 4.897, b 4.897, c 4.897, α 90.0, β 90.0, γ 90.0
Zn 4b 0.500 0.500 0.500
F 8c 0.346 0.846 0.654
Zn has 6 F at 2.00 Å.

VASP's OSZICAR for ZnF2 at 10 GPa, and the stress from its OUTCAR, to which the script adds a correction for the finite basis (the Pulay stress):
       N       E                     dE             d eps       ncg     rms          rms(c)
DAV:   1    -0.873355546024E+02   -0.87336E+02   -0.25291E+00  2632   0.218E+01    0.150E+00
DAV:   2    -0.872888960666E+02    0.46659E-01   -0.25540E-01  2240   0.236E+01    0.486E-01
DAV:   3    -0.872904452316E+02   -0.15492E-02   -0.33966E-02  2912   0.306E+00    0.266E-01
DAV:   4    -0.872894272165E+02    0.10180E-02   -0.20257E-03  3008   0.749E-01    0.124E-01
DAV:   5    -0.872888633112E+02    0.56391E-03   -0.57534E-04  2128   0.392E-01    0.198E-02
DAV:   6    -0.872887973780E+02    0.65933E-04   -0.35236E-05  2280   0.214E-01    0.890E-03
DAV:   7    -0.872888157761E+02   -0.18398E-04   -0.52109E-05  2176   0.854E-02    0.114E-02
DAV:   8    -0.872888092534E+02    0.65227E-05   -0.46693E-06  1112   0.481E-02    0.233E-03
DAV:   9    -0.872888053917E+02    0.38617E-05   -0.34026E-06  1088   0.425E-02    0.133E-03
DAV:  10    -0.872888045316E+02    0.86018E-06   -0.10207E-06  1080   0.423E-02
   1 F= -.87288805E+02 E0= -.87288805E+02  d E =-.104021E-21
  in kB      96.73206    96.73206    96.73206     0.00000     0.00000     0.00000
  external pressure =       96.73 kB  Pullay stress =        0.00 kB

CsZnF3 at 10 GPa, as DFT relaxed it:
Pm-3m; a 4.067, b 4.067, c 4.067, α 90.0, β 90.0, γ 90.0
Cs 1a 0.000 0.000 0.000
Zn 1b 0.500 0.500 0.500
F 3c 0.000 0.500 0.500
Cs has 12 F at 2.88 Å; Zn has 6 F at 2.03 Å.

VASP's OSZICAR for CsZnF3 at 10 GPa, and the stress from its OUTCAR, to which the script adds a correction for the finite basis (the Pulay stress):
       N       E                     dE             d eps       ncg     rms          rms(c)
DAV:   1    -0.570459362498E+02   -0.57046E+02   -0.75191E-01  2592   0.225E+01    0.188E+00
DAV:   2    -0.570103754212E+02    0.35561E-01   -0.19841E-01  2976   0.144E+01    0.968E-01
DAV:   3    -0.570100741219E+02    0.30130E-03   -0.92620E-03  3248   0.119E+00    0.627E-01
DAV:   4    -0.570097358391E+02    0.33828E-03   -0.15281E-03  3056   0.969E-01    0.109E-01
DAV:   5    -0.570096390947E+02    0.96744E-04   -0.20867E-04  2928   0.260E-01    0.534E-02
DAV:   6    -0.570096669421E+02   -0.27847E-04   -0.26253E-05  2496   0.329E-02    0.356E-02
DAV:   7    -0.570096676940E+02   -0.75186E-06   -0.37033E-06  2704   0.539E-02
   1 F= -.57009668E+02 E0= -.57009668E+02  d E =-.396310E-23
  in kB      96.93853    96.93853    96.93853     0.00000     0.00000    -0.00000
  external pressure =       96.94 kB  Pullay stress =        0.00 kB

CsCuF3 at 10 GPa, as DFT relaxed it:
I4/mcm; a 5.840, b 5.840, c 7.907, α 90.0, β 90.0, γ 90.0
Cs 4a 0.000 0.000 0.750
Cu 4d 0.000 0.500 0.000
F 8h 0.273 0.227 0.000
F 4b 0.000 0.500 0.250
Cs has 12 F at 2.86–2.92 Å; Cu has 4 F at 1.87–1.98 Å.

VASP's OSZICAR for CsCuF3 at 10 GPa, and the stress from its OUTCAR, to which the script adds a correction for the finite basis (the Pulay stress):
       N       E                     dE             d eps       ncg     rms          rms(c)
DAV:   1     0.133103603353E+04    0.13310E+04   -0.41773E+04 10752   0.179E+03
DAV:   2     0.936290903129E+02   -0.12374E+04   -0.11723E+04 16640   0.792E+02
DAV:   3    -0.136092698160E+03   -0.22972E+03   -0.22289E+03 17696   0.317E+02
DAV:   4    -0.147581457334E+03   -0.11489E+02   -0.11297E+02 17144   0.951E+01
DAV:   5    -0.147923283233E+03   -0.34183E+00   -0.33923E+00 17512   0.150E+01
DAV:   6    -0.147935576795E+03   -0.12294E-01   -0.12257E-01 17024   0.301E+00    0.208E+01
DAV:   7    -0.115305529634E+03    0.32630E+02   -0.27173E+01 13040   0.462E+01    0.249E+01
DAV:   8    -0.114194845216E+03    0.11107E+01   -0.51622E+00 17152   0.216E+01    0.202E+01
DAV:   9    -0.113698345752E+03    0.49650E+00   -0.21241E+00 17512   0.153E+01    0.110E+01
DAV:  10    -0.113715211206E+03   -0.16865E-01   -0.95891E-01 19456   0.101E+01    0.288E+00
DAV:  11    -0.113685154598E+03    0.30057E-01   -0.21340E-01 14568   0.735E+00    0.186E+00
DAV:  12    -0.113678383508E+03    0.67711E-02   -0.13356E-01 17952   0.384E+00    0.854E-01
DAV:  13    -0.113678899701E+03   -0.51619E-03   -0.12987E-02 14920   0.793E-01    0.283E-01
DAV:  14    -0.113679025387E+03   -0.12569E-03   -0.21364E-03 15784   0.502E-01    0.222E-01
DAV:  15    -0.113679237578E+03   -0.21219E-03   -0.32085E-04 18904   0.165E-01    0.123E-01
DAV:  16    -0.113679203656E+03    0.33922E-04   -0.13023E-04 17192   0.184E-01    0.500E-02
DAV:  17    -0.113679187997E+03    0.15659E-04   -0.18433E-05 13488   0.743E-02    0.221E-02
DAV:  18    -0.113679189052E+03   -0.10555E-05   -0.70789E-06  9432   0.432E-02
   1 F= -.11367919E+03 E0= -.11367919E+03  d E =-.171291E-18  mag=     2.0000
  in kB      95.00012    95.00012    95.07915     0.00000     0.00000     0.00000
  external pressure =       95.03 kB  Pullay stress =        0.00 kB
